# Excerpts of the DFT runs: LiScAlPbBr9

Calculated with VASP (r²SCAN+rVV10).

The nominal charges in LiScAlPbBr9 are Li +1, Sc +3, Al +3, Pb +2 and Br -1.

VASP, the last line of OSZICAR for every state that had DFT:
polymorph F1, state F1-1, 52 atoms: 1 F= -.86792650E+03 E0= -.86792650E+03  d E =-.105188E-27
    E0 / atoms = -867.92650 / 52 = -16.69089 eV
polymorph F2, state F2-1, 26 atoms: 1 F= -.43388163E+03 E0= -.43388163E+03  d E =-.324476E-89
    E0 / atoms = -433.88163 / 26 = -16.68775 eV
polymorph S12, state S12, 26 atoms: 1 F= -.43387364E+03 E0= -.43387364E+03  d E =-.326581E-87
    E0 / atoms = -433.87364 / 26 = -16.68745 eV
polymorph S16, state S16, 26 atoms: 1 F= -.43385772E+03 E0= -.43385772E+03  d E =-.212406E-30
    E0 / atoms = -433.85772 / 26 = -16.68684 eV
polymorph S16, state F2-2, 26 atoms: 1 F= -.43385746E+03 E0= -.43385746E+03  d E =-.541762E-28
    E0 / atoms = -433.85746 / 26 = -16.68683 eV
polymorph F3, state F3-1, 26 atoms: 1 F= -.43382682E+03 E0= -.43382682E+03  d E =-.131811E-55
    E0 / atoms = -433.82682 / 26 = -16.68565 eV
polymorph S10, state S10, 26 atoms: 1 F= -.43380606E+03 E0= -.43380606E+03  d E =-.251175E-35
    E0 / atoms = -433.80606 / 26 = -16.68485 eV
polymorph S19, state S19, 26 atoms: 1 F= -.43380283E+03 E0= -.43380283E+03  d E =-.112410E-11
    E0 / atoms = -433.80283 / 26 = -16.68472 eV
polymorph S15, state S15, 26 atoms: 1 F= -.43378269E+03 E0= -.43378269E+03  d E =-.107194E-83
    E0 / atoms = -433.78269 / 26 = -16.68395 eV
polymorph S28, state S28, 52 atoms: 1 F= -.86747048E+03 E0= -.86747048E+03  d E =-.550020E-67
    E0 / atoms = -867.47048 / 52 = -16.68212 eV
polymorph S42, state S42, 26 atoms: 1 F= -.43367007E+03 E0= -.43367007E+03  d E =-.279761E-25
    E0 / atoms = -433.67007 / 26 = -16.67962 eV
polymorph S46, state S46, 26 atoms: 1 F= -.43366100E+03 E0= -.43366100E+03  d E =-.115172E-59
    E0 / atoms = -433.66100 / 26 = -16.67927 eV
polymorph S90, state S90, 26 atoms: 1 F= -.43362692E+03 E0= -.43362692E+03  d E =-.292815E-65
    E0 / atoms = -433.62692 / 26 = -16.67796 eV
polymorph S83, state S83, 26 atoms: 1 F= -.43360590E+03 E0= -.43360590E+03  d E =-.170120E-57
    E0 / atoms = -433.60590 / 26 = -16.67715 eV
polymorph S186, state S179, 26 atoms: 1 F= -.43358549E+03 E0= -.43358549E+03  d E =-.161331-144
    E0 / atoms = -433.58549 / 26 = -16.67637 eV
polymorph F1, state F1-SQS, 52 atoms: 1 F= -.86714821E+03 E0= -.86714821E+03  d E =-.654612-127
    E0 / atoms = -867.14821 / 52 = -16.67593 eV
polymorph S156, state S156, 26 atoms: 1 F= -.43355826E+03 E0= -.43355826E+03  d E =-.216805E-87
    E0 / atoms = -433.55826 / 26 = -16.67532 eV
polymorph S234, state S234, 26 atoms: 1 F= -.43350507E+03 E0= -.43350507E+03  d E =-.678199-123
    E0 / atoms = -433.50507 / 26 = -16.67327 eV
polymorph S353, state S353, 26 atoms: 1 F= -.43342687E+03 E0= -.43342687E+03  d E =-.530283-115
    E0 / atoms = -433.42687 / 26 = -16.67026 eV
polymorph S438, state S438, 13 atoms: 1 F= -.21669422E+03 E0= -.21669422E+03  d E =-.275916-138
    E0 / atoms = -216.69422 / 13 = -16.66879 eV
polymorph S599, state S599, 13 atoms: 1 F= -.21661779E+03 E0= -.21661779E+03  d E =-.586109E-59
    E0 / atoms = -216.61779 / 13 = -16.66291 eV
The same for the competing phases that are in no reaction up to 1200 K:
Br3Sc (a lone molecule), 4 atoms: 1 F= -.58074127E+02 E0= -.58074127E+02  d E =-.228750E-44
    E0 / atoms = -58.07413 / 4 = -14.51853 eV
BrLi (a lone molecule), 2 atoms: 1 F= -.18454312E+02 E0= -.18454312E+02  d E =-.120193E-43
    E0 / atoms = -18.45431 / 2 = -9.22716 eV

VASP's OSZICAR for state F1-1:
       N       E                     dE             d eps       ncg     rms          rms(c)
DAV:   1    -0.868191792281E+03   -0.86819E+03   -0.85117E+00  8461   0.135E+01    0.408E+00
DAV:   2    -0.867913040280E+03    0.27875E+00   -0.95517E-01  9800   0.587E+00    0.251E+00
DAV:   3    -0.867924128503E+03   -0.11088E-01   -0.24158E-01  9730   0.167E+00    0.185E+00
DAV:   4    -0.867928914790E+03   -0.47863E-02   -0.46083E-02 10648   0.114E+00    0.298E-01
DAV:   5    -0.867926658153E+03    0.22566E-02   -0.12938E-02  9464   0.567E-01    0.201E-01
DAV:   6    -0.867926555740E+03    0.10241E-03   -0.21222E-03 10472   0.171E-01    0.129E-01
DAV:   7    -0.867926486438E+03    0.69302E-04   -0.32794E-04  9039   0.691E-02    0.271E-02
DAV:   8    -0.867926495989E+03   -0.95509E-05   -0.47670E-05  5824   0.361E-02
   1 F= -.86792650E+03 E0= -.86792650E+03  d E =-.105188E-27

VASP's OUTCAR for state F1-1, positions and forces, with the atoms in the order Li Li Li Li Al Al Al Al Sc Sc Sc Sc Br Br Br Br Br Br Br Br Br Br Br Br Br Br Br Br Br Br Br Br Br Br Br Br Br Br Br Br Br Br Br Br Br Br Br Br Pb Pb Pb Pb:
 POSITION                                       TOTAL-FORCE (eV/Angst)
 -----------------------------------------------------------------------------------
      3.94281      7.62639      8.60866         0.001799      0.005248     -0.010967
      6.78498      1.64749     15.94940        -0.010935     -0.012521      0.004729
      4.21791     15.03262      8.60679        -0.000622      0.006533     -0.004461
      7.06544      9.05456     15.94849        -0.011212     -0.015532      0.006533
      4.09310      2.38845      6.12879         0.000613     -0.000646     -0.000208
      7.14895      6.78026      9.75969         0.002574      0.000890     -0.001525
      4.37083      9.79029      6.12898         0.000488     -0.000639      0.000381
      7.43047     14.18522      9.76019         0.000664      0.002029     -0.001517
      3.44866      2.70434     14.23614         0.001358     -0.001596     -0.006739
      0.87770      6.37493      1.68367         0.000432      0.002745      0.005181
      3.72799     10.10828     14.23492         0.001580     -0.001709     -0.006026
      1.15761     13.77830      1.68531         0.000120      0.002324      0.004870
      2.81617      2.81807      4.24945        -0.004747     -0.002419      0.000277
      2.64633      2.31716     11.79055        -0.002008      0.000378     -0.013516
      1.67649      6.75397      4.10403         0.004150     -0.001300      0.012205
      6.16152     16.05398     13.60164         0.002314     -0.007508      0.005502
      1.75620      1.26422      0.76078         0.001297      0.004661      0.003591
      2.79948      2.63472      8.02395        -0.004135      0.000940      0.002108
      5.10064      7.56956      6.21828         0.002354     -0.005816     -0.003614
      8.00751      3.95759     14.87523         0.006447      0.009859      0.010077
      5.90422      3.80095      6.10332        -0.000849      0.002603      0.003004
      4.56061      4.96492     13.65545         0.003243      0.003716      0.004574
      6.56941      4.11404      2.19525        -0.000265     -0.002220     -0.004283
      5.22866      5.47097      9.67589         0.002173     -0.002241     -0.005619
      3.12199      5.13361      0.99257        -0.004214     -0.008346     -0.005787
      6.37453      8.96262      9.64205         0.001909      0.008644      0.005601
      1.72568      6.35166      7.98379        -0.000657      0.000213     -0.002486
      9.38674      7.83236     15.12272         0.000327     -0.003625     -0.001906
      5.26469      0.43334      2.29127        -0.001858      0.006728     -0.003390
      8.28467      6.29778     11.71086         0.002576     -0.000292      0.002005
      3.09574     10.22049      4.24858        -0.004578     -0.001694     -0.000090
      2.92514      9.72111     11.78953        -0.002045      0.000074     -0.013946
      1.95657     14.15737      4.10563         0.003755     -0.000975      0.011752
      5.88102      8.65149     13.60054         0.002545     -0.007361      0.006263
      2.03548      8.66819      0.75961         0.001508      0.004717      0.003555
      3.07552     10.03524      8.02289        -0.002502      0.000336      0.003045
      5.38092     14.97388      6.21855         0.002633     -0.005309     -0.001739
      8.28674     11.36165     14.87404         0.006091      0.010256      0.009192
      6.18163     11.20346      6.10539        -0.000468      0.003298      0.003152
      4.84028     12.36884     13.65460         0.003227      0.003453      0.004535
      6.84916     11.51738      2.19686        -0.000256     -0.002576     -0.004223
      5.50871     12.87818      9.67647         0.001084     -0.001822     -0.005511
      3.40162     12.53615      0.99432        -0.003862     -0.008528     -0.006181
      6.10128      1.56243      9.64250        -0.000887      0.006565      0.004067
      2.00596     13.75430      7.98367        -0.001218      0.000411     -0.003457
      9.66729     15.23499     15.12409         0.000288     -0.003539     -0.002199
      5.54484      7.83718      2.29036        -0.002013      0.006743     -0.003382
      8.56637     13.70034     11.71072         0.001536      0.000037      0.001815
      4.35829      5.43093      3.67970         0.008611      0.003292      0.010617
      6.78212      3.60734     12.23690        -0.008457     -0.000692     -0.013489
      4.63831     12.83394      3.68161         0.008222      0.002513      0.010017
      7.06099     11.01127     12.23520        -0.008128     -0.000298     -0.012389
 -----------------------------------------------------------------------------------
    total drift:                                0.011628     -0.009276     -0.024284
